# A search for the full decomposition for S1: LiSn2Pd2Cl9

Its self-consistent runs, the preliminary ones and those for corrections included. Energies and band edges depend on the cutoff and k-points, and different programs and functionals share no zero
| Program | Functional | Cutoff (eV) | Cell | Å³/atom | k-points | Energy (eV) | Pressure (GPa) | Largest force (eV/Å) |
| --- | --- | --- | --- | --- | --- | --- | --- | --- |
| VASP | r2scan+rvv10 (spin) | 500 | Pd2Cl4 | 23.257 | 14 | −69.23004 |  | 0.0046 |
| VASP | r2scan+rvv10 | 600 | Pd2Cl4 | 21.706 | 14 | −69.29580 | −0.017 | 0.0032 |
| VASP | r2scan+rvv10 | 600 | Pd2Cl4 | 21.706 | 64 | −69.29589 | 0.092 | 0.0048 |
| VASP | r2scan+rvv10 | 600 | Pd2Cl4 | 21.706 | 52 | −69.29586 | 0.091 | 0.0048 |
| VASP | r2scan+rvv10 (spin) | 500 | Sn4Cl16 | 35.209 | 6 | −212.02109 |  | 0.0291 |
| VASP | r2scan+rvv10 | 600 | Sn4Cl16 | 30.026 | 4 | −212.37461 | −0.039 | 0.0073 |
| VASP | r2scan+rvv10 | 600 | Sn4Cl16 | 29.821 | 5 | −212.38299 | −0.001 | 0.0052 |
| VASP | r2scan+rvv10 | 600 | Sn4Cl16 | 29.821 | 14 | −212.38515 | 0.055 | 0.0047 |
| VASP | r2scan+rvv10 (spin) | 500 | Sn1Pd3 | 16.046 | 10 | −89.52990 |  | 0.0000 |
| VASP | r2scan+rvv10 | 600 | Sn1Pd3 | 15.871 | 10 | −89.56018 | 0.039 | 0.0000 |
| VASP | r2scan+rvv10 (spin) | 500 | Sn1Pd3 | 15.871 | 28 | −89.56654 |  | 0.0000 |
| VASP | r2scan+rvv10 | 500 | Sn1Pd3 | 15.871 | 28 | −89.56654 |  | 0.0000 |
| VASP | r2scan+rvv10 | 600 | Sn1Pd3 | 15.871 | 84 | −89.60040 | −0.164 | 0.0000 |
| VASP | r2scan+rvv10 (spin) | 500 | Sn1Li2Cl6 | 22.368 | 7 | −81.56321 |  | 0.0096 |
| VASP | r2scan+rvv10 | 600 | Sn1Li2Cl6 | 22.362 | 7 | −81.58458 | 0.012 | 0.0019 |
| VASP | r2scan+rvv10 | 600 | Sn1Li2Cl6 | 22.362 | 19 | −81.58543 | 0.081 | 0.0025 |
| VASP | r2scan+rvv10 (spin) | 500 | Sn4Pd4 | 19.600 | 12 | −185.58865 |  | 0.0805 |
| VASP | r2scan+rvv10 | 600 | Sn4Pd4 | 19.316 | 16 | −185.72838 | 0.041 | 0.0059 |
| VASP | r2scan+rvv10 (spin) | 500 | Sn4Pd4 | 19.316 | 39 | −185.67586 |  | 0.1066 |
| VASP | r2scan+rvv10 | 500 | Sn4Pd4 | 19.316 | 39 | −185.67586 |  | 0.1126 |
| VASP | r2scan+rvv10 | 600 | Sn4Pd4 | 19.316 | 69 | −185.71279 | 0.109 | 0.1000 |
| VASP | r2scan+rvv10 (spin) | 500 | Li3Sn2Pd2 | 16.554 | 8 | −107.16574 |  | 0.1283 |
| VASP | r2scan+rvv10 | 600 | Li3Sn2Pd2 | 16.473 | 16 | −107.11152 | −0.013 | 0.0124 |
| VASP | r2scan+rvv10 | 600 | Li3Sn2Pd2 | 16.473 | 48 | −107.14746 | −0.008 | 0.1193 |
| VASP | r2scan+rvv10 (spin) | 500 | Li1Pd2Sn2 | 18.859 | 13 | −97.58339 |  | 0.0389 |
| VASP | r2scan+rvv10 | 600 | Li1Pd2Sn2 | 18.611 | 17 | −97.70272 | 0.044 | 0.0135 |
| VASP | r2scan+rvv10 (spin) | 500 | Li1Pd2Sn2 | 18.611 | 38 | −97.57057 |  | 0.0948 |
| VASP | r2scan+rvv10 | 500 | Li1Pd2Sn2 | 18.611 | 38 | −97.57056 |  | 0.0894 |
| VASP | r2scan+rvv10 | 600 | Li1Pd2Sn2 | 18.611 | 62 | −97.60078 | 0.125 | 0.0677 |
| VASP | r2scan+rvv10 (spin) | 500 | Li2Sn1Pd1 | 15.806 | 8 | −55.79595 |  | 0.0000 |
| VASP | r2scan+rvv10 | 600 | Li2Sn1Pd1 | 15.728 | 10 | −55.79934 | −0.012 | 0.0000 |
| VASP | r2scan+rvv10 | 600 | Li2Sn1Pd1 | 15.728 | 72 | −55.84186 | 0.014 | 0.0000 |
